# Thermal conductivity of the lattice: Fr3Pd5, polymorph S116

The DFT runs are in VASP (r²SCAN+rVV10).

Fr3Pd5 is treated as an alloy, with no charges.

Thermal conductivity of the lattice of polymorph S116, from three-phonon and isotope scattering in PET-MAD (phono3py, relaxation times, with the terms between branches)
| T (K) | Mean over directions (W/(m K)) | Share from coherence between branches |
| --- | --- | --- |
| 100 | 1.13 | 11% |
| 200 | 0.712 | 21% |
| 300 | 0.540 | 29% |
| 600 | 0.347 | 44% |
| 900 | 0.275 | 53% |

At 300 K, in W/(m K)
| Mean | Error bar | Along a | Along b | Along c | Mean with 30 nm grains |
| --- | --- | --- | --- | --- | --- |
| 0.54 | ±0.14 | 0.740 | 0.204 | 0.453 | 0.499 |

Sources of the error bar of S116, added in quadrature
| Source | Arithmetic | Change (W/(m K)) |
| --- | --- | --- |
| Mesh, carried on to an endless one | (0.540 − 0.524)/(∛(450/200) − 1) | 0.052 |
| Range of the constants | 0.628 − 0.524 | 0.104 |
| The potential against DFT, in the particle part | 0.382 × (1.07²/1.11^3.5 − 1) | −0.078 |
| The potential against DFT, in the coherence | 0.158 × (1/√1.11 − 1) | −0.008 |

Diffusivity κ/C and effusivity √(κC) of S116, from the mean conductivity and the harmonic heat capacity
| T (K) | κ (W/(m K)) | C (MJ/(m³ K)) | Diffusivity (mm²/s) | Effusivity (W √s/(m² K)) |
| --- | --- | --- | --- | --- |
| 100 | 1.13 | 0.906 | 1.25 | 1010 |
| 300 | 0.540 | 1.07 | 0.504 | 760 |
| 600 | 0.347 | 1.09 | 0.318 | 620 |

The modes of S116 at 300 K, with medians weighted by the heat carried as particles
| Median frequency (THz) | Speed (km/s) | Lifetime (ps) | Mean free path (nm) |
| --- | --- | --- | --- |
| 2.6 | 1.28 | 1.7 | 2.3 |

Anharmonicity of S116
| T (K) | Width ÷ frequency, capped at 100%, mean by heat capacity | Heat capacity in overdamped modes | Anharmonic share of the rms force |
| --- | --- | --- | --- |
| 100 | 1.7% | 0.0% | 18% |
| 300 | 5.0% | 0.0% | 28% |
| 600 | 10.0% | 0.0% | 37% |

The potential's forces over r²SCAN+rVV10's, in a shaken cell of S116
| Part | Ratio | Rms miss |
| --- | --- | --- |
| Harmonic | 1.11 | 15% |
| Anharmonic | 1.07 | 22% |

Limits and warnings
The bar is the mean's alone, and covers the mesh and the range of the third-order constants, and the potential's difference from DFT. It doesn't cover the harmonic supercell's size, four-phonon scattering, the shift of frequencies with temperature or defects, which may matter more.
In S116 a shorter range for the third-order constants changes the value by 20%, so it isn't converged in that range.
This is the lattice's part alone. If it is a metal, as in the DFT that relaxed it, the electrons carry heat too and scatter the phonons, and both are left out.
For these phonons DFT's structure of S116 was relaxed afresh in PET-MAD, which changed it by 6.7% in volume and up to 0.97 Å in an atom's place. The phonons are those of the result, which can differ from the search's structure too.
For Fr in S116 49% of the rms force isn't harmonic at 300 K, so that element's motion is rough from there.
The values are for a perfect crystal, and assume that the phase survives at each temperature.

Potential
The potential here is PET-MAD (pet-mad-s v1.6.0), an open one that learned r²SCAN and covers these elements. It has no spin–orbit coupling, and no bar covers that. Fr is given a mass of 223.02, and the heat and damage of radioactive decay are left out.

Wall time and hardware
The test of anharmonicity, the third-order constants and phono3py's three runs, in PET-MAD, for S116 (16 atoms in the cell): 871 s on 60 CPU cores, of which the potential used 32.
Three self-consistent points with forces in r²SCAN+rVV10 (VASP, without symmetry), for S116 (16 atoms in the cell): 32 min on 16 CPU cores.


Relaxed in PET-MAD, S116 has the same structure as S13, with no atom over 0.03 Å from its counterpart. So these values are that
  one structure's, and can't tell those polymorphs apart.

